# Searches of neighbouring compositions: Ca2Sn5I2O6

DFT here is VASP in r²SCAN+rVV10. “The potential” is a learned interatomic potential.

Ca2Sn6I2O7, as DFT relaxed it:
P1; a 5.717, b 6.887, c 9.733, α 100.0, β 106.8, γ 90.6
Ca 0.487 0.437 0.804
Ca 0.917 0.601 0.624
Sn 0.913 0.132 0.602
Sn 0.719 0.509 0.197
Sn 0.105 0.731 0.995
Sn 0.525 0.927 0.819
Sn 0.321 0.292 0.400
Sn 0.113 0.243 0.994
I 0.705 0.980 0.180
I 0.341 0.772 0.450
O 0.265 0.721 0.812
O 0.761 0.711 0.813
O 0.866 0.457 0.025
O 0.120 0.334 0.541
O 0.629 0.328 0.577
O 0.387 0.471 0.044
O 0.064 0.323 0.795
Ca has 6 or 7 I/O at 2.29–3.56 Å; Sn has 2 to 5 I/O at 2.02–3.58 Å.

The relaxation of Ca2Sn6I2O7 on the coarser k-mesh, printed by the script:
step   energy/eV  volume/Å³  force/(eV/Å)  pressure/GPa  cycles
   1    -287.206    355.138        0.3273         0.806      13
   2  -287.20699     362.28        0.3315         0.289      37
   3   -287.2204    360.352         0.052        -0.008      17
   4  -287.22104    358.888        0.0741         -0.01      15
   5  -287.22306    359.546        0.0139         0.051      17
   6  -287.22288    360.617        0.0169        -0.038      17

VASP's OSZICAR for Ca2Sn6I2O7, on the final 4×4×3 k-mesh:
       N       E                     dE             d eps       ncg     rms          rms(c)
DAV:   1    -0.287186642321E+03   -0.28719E+03   -0.44905E+00 10040   0.272E+01    0.290E+00
DAV:   2    -0.287190172431E+03   -0.35301E-02   -0.52385E-01 10504   0.137E+01    0.162E+00
DAV:   3    -0.287212084162E+03   -0.21912E-01   -0.19267E-01 10608   0.494E+00    0.119E+00
DAV:   4    -0.287215173029E+03   -0.30889E-02   -0.28739E-02 10608   0.365E+00    0.828E-01
DAV:   5    -0.287217446503E+03   -0.22735E-02   -0.17269E-02 10464   0.145E+00    0.806E-02
DAV:   6    -0.287217572261E+03   -0.12576E-03   -0.22635E-03 10592   0.762E-01    0.640E-02
DAV:   7    -0.287217414029E+03    0.15823E-03   -0.48991E-04 10512   0.273E-01    0.357E-02
DAV:   8    -0.287217281101E+03    0.13293E-03   -0.12330E-04  7368   0.214E-01    0.133E-02
DAV:   9    -0.287217159780E+03    0.12132E-03   -0.70081E-05  7400   0.104E-01    0.697E-03
DAV:  10    -0.287217159008E+03    0.77119E-06   -0.16612E-05  5208   0.715E-02
   1 F= -.28721716E+03 E0= -.28721716E+03  d E =-.213009E-28

Ca2Sn4I2O5, as DFT relaxed it:
P1; a 5.624, b 6.430, c 9.660, α 71.5, β 74.0, γ 65.5
Ca 0.362 0.054 0.970
Ca 0.527 0.466 0.154
Sn 0.815 0.873 0.189
Sn 0.050 0.731 0.875
Sn 0.529 0.012 0.608
Sn 0.802 0.321 0.779
I 0.336 0.537 0.488
I 0.092 0.207 0.281
O 0.184 0.051 0.776
O 0.183 0.764 0.055
O 0.713 0.740 0.049
O 0.700 0.203 0.011
O 0.709 0.040 0.765
Ca has 6 I/O at 2.24–3.29 Å; Sn has 3 or 4 I/O at 2.08–3.01 Å.

The relaxation of Ca2Sn4I2O5 on the coarser k-mesh, printed by the script:
step   energy/eV  volume/Å³  force/(eV/Å)  pressure/GPa  cycles
   1   -221.4897    294.636        0.3508         0.679      12
   2  -221.48279    300.556        0.3683         0.292      21
   3  -221.50279    297.859         0.065        -0.068      11
   4    -221.503    296.888        0.0845        -0.054      12
   5  -221.50501    297.186        0.0104        -0.037      18

VASP's OSZICAR for Ca2Sn4I2O5, on the final 5×4×3 k-mesh:
       N       E                     dE             d eps       ncg     rms          rms(c)
DAV:   1    -0.221447314528E+03   -0.22145E+03   -0.36209E+00  9624   0.257E+01    0.249E+00
DAV:   2    -0.221487748371E+03   -0.40434E-01   -0.39325E-01  9672   0.810E+00    0.168E+00
DAV:   3    -0.221503931569E+03   -0.16183E-01   -0.10493E-01  9672   0.458E+00    0.814E-01
DAV:   4    -0.221506239287E+03   -0.23077E-02   -0.19602E-02  9672   0.315E+00    0.415E-01
DAV:   5    -0.221506978724E+03   -0.73944E-03   -0.75420E-03  9672   0.874E-01    0.121E-01
DAV:   6    -0.221506786794E+03    0.19193E-03   -0.11298E-03  9656   0.812E-01    0.612E-02
DAV:   7    -0.221506728682E+03    0.58113E-04   -0.35856E-04  8624   0.238E-01    0.391E-02
DAV:   8    -0.221506648719E+03    0.79963E-04   -0.67082E-05  7040   0.155E-01    0.153E-02
DAV:   9    -0.221506583880E+03    0.64839E-04   -0.28697E-05  6064   0.782E-02    0.402E-03
DAV:  10    -0.221506588474E+03   -0.45945E-05   -0.76917E-06  4880   0.556E-02    0.295E-03
DAV:  11    -0.221506579532E+03    0.89423E-05   -0.33601E-06  4464   0.383E-02    0.132E-03
DAV:  12    -0.221506577521E+03    0.20113E-05   -0.23258E-06  4464   0.420E-02
   1 F= -.22150658E+03 E0= -.22150658E+03  d E =-.239964E-14

SnI2, as DFT relaxed it:
R-3m; a 4.483, b 4.483, c 63.393, α 90.0, β 90.0, γ 120.0
Sn 3a 0.000 0.000 0.000
Sn 6c 0.667 0.333 0.889
I 6c 0.333 0.667 0.748
I 6c 0.333 0.667 0.971
I 6c 0.000 0.000 0.807
Sn has 6 I at 3.19 Å.

The relaxation of SnI2 on the coarser k-mesh, printed by the script:
step   energy/eV  volume/Å³  force/(eV/Å)  pressure/GPa  cycles
   1  -223.67143    393.861        0.0564        -0.488      11
   2  -223.70069    386.023        0.0596        -0.346      12
   3  -223.73061    374.041        0.0228        -0.148      11
   4  -223.73421    367.786        0.0065         0.004      10

VASP's OSZICAR for SnI2, on the final 6×6×1 k-mesh:
       N       E                     dE             d eps       ncg     rms          rms(c)
DAV:   1    -0.223714698653E+03   -0.22371E+03   -0.23423E+00  2456   0.119E+01    0.320E+00
DAV:   2    -0.223726838725E+03   -0.12140E-01   -0.17457E-01  2416   0.331E+00    0.194E+00
DAV:   3    -0.223737992570E+03   -0.11154E-01   -0.64659E-02  2608   0.148E+00    0.259E-01
DAV:   4    -0.223738354250E+03   -0.36168E-03   -0.46796E-03  2424   0.498E-01    0.185E-01
DAV:   5    -0.223738284881E+03    0.69369E-04   -0.46919E-04  2584   0.150E-01    0.146E-01
DAV:   6    -0.223738058197E+03    0.22668E-03   -0.24108E-04  1960   0.144E-01    0.611E-02
DAV:   7    -0.223737845391E+03    0.21281E-03   -0.13773E-04  2128   0.609E-02    0.143E-02
DAV:   8    -0.223737838400E+03    0.69906E-05   -0.12248E-06  1080   0.315E-02    0.772E-03
DAV:   9    -0.223737810631E+03    0.27769E-04   -0.42883E-06  1144   0.199E-02    0.178E-03
DAV:  10    -0.223737809619E+03    0.10125E-05   -0.12759E-06  1040   0.371E-02
   1 F= -.22373781E+03 E0= -.22373781E+03  d E =-.118167E-18

SnO2, as DFT relaxed it:
P42/mnm; a 4.747, b 4.747, c 3.201, α 90.0, β 90.0, γ 90.0
Sn 2a 0.500 0.500 0.500
O 4f 0.194 0.806 0.500
Sn has 6 O at 2.05–2.06 Å.

The relaxation of SnO2 on the coarser k-mesh, printed by the script:
step  energy/eV  volume/Å³  force/(eV/Å)  pressure/GPa  cycles
   1  -83.33598     72.544         0.046        -0.988       8
   2  -83.33777      72.13        0.0026         0.104       9

VASP's OSZICAR for SnO2, on the final 7×5×5 k-mesh:
       N       E                     dE             d eps       ncg     rms          rms(c)
DAV:   1    -0.833416142094E+02   -0.83342E+02   -0.18759E+00  4016   0.265E+01    0.229E+00
DAV:   2    -0.833385748555E+02    0.30394E-02   -0.94882E-02  3664   0.938E+00    0.171E+00
DAV:   3    -0.833402067335E+02   -0.16319E-02   -0.10046E-02  3616   0.102E+00    0.632E-01
DAV:   4    -0.833404469166E+02   -0.24018E-03   -0.78779E-04  3856   0.850E-01    0.641E-02
DAV:   5    -0.833404718774E+02   -0.24961E-04   -0.13515E-04  3952   0.106E-01    0.181E-02
DAV:   6    -0.833404690413E+02    0.28361E-05   -0.40207E-06  3328   0.112E-01    0.559E-03
DAV:   7    -0.833404681973E+02    0.84399E-06   -0.52064E-07  2208   0.148E-02
   1 F= -.83340468E+02 E0= -.83340468E+02  d E =-.139592E-38

CaI2, as DFT relaxed it:
P-3m1; a 4.473, b 4.473, c 6.995, α 90.0, β 90.0, γ 120.0
Ca 1a 0.000 0.000 0.000
I 2d 0.333 0.667 0.253
Ca has 6 I at 3.13 Å.

The relaxation of CaI2 on the coarser k-mesh, printed by the script:
step  energy/eV  volume/Å³  force/(eV/Å)  pressure/GPa  cycles
   1  -65.90548    127.952        0.0102        -0.441       8
   2  -65.91291    125.403        0.0121          -0.3       9
   3  -65.91653    119.159        0.0239         0.129      12
   4  -65.91865     121.65        0.0053        -0.034      12
   5  -65.91879    121.193        0.0005        -0.007      10

VASP's OSZICAR for CaI2, on the final 6×6×4 k-mesh:
       N       E                     dE             d eps       ncg     rms          rms(c)
DAV:   1    -0.659217865614E+02   -0.65922E+02   -0.62369E-01  1568   0.393E+00    0.190E+00
DAV:   2    -0.659198919546E+02    0.18946E-02   -0.24715E-02  2352   0.824E-01    0.118E+00
DAV:   3    -0.659194852470E+02    0.40671E-03   -0.45904E-03  2320   0.269E-01    0.170E-01
DAV:   4    -0.659194615847E+02    0.23662E-04   -0.59705E-04  2112   0.967E-02    0.699E-02
DAV:   5    -0.659194718406E+02   -0.10256E-04   -0.64377E-05  2512   0.371E-02    0.358E-02
DAV:   6    -0.659194732821E+02   -0.14415E-05   -0.37106E-06  1952   0.920E-03    0.164E-02
DAV:   7    -0.659194735511E+02   -0.26895E-06   -0.54112E-07  1712   0.438E-03
   1 F= -.65919474E+02 E0= -.65919474E+02  d E =-.168790E-23

The lowest states of the two searches for Ca4Sn9I4O11, in the potential:
group  atoms  Å³/atom  meV/atom
P1        28    23.54       0.0
P1        28    22.28       2.7
P1        56    22.07       5.8
P1        28    22.04       6.0
P1        28    23.70       8.0
P1        28    24.67       9.6
P1        56    24.18      10.7
P1        56    24.02      10.9
P1        56    23.41      12.9
P1        56    23.69      16.1
P1        56    23.28      21.2
P1        56    23.66      21.9

The lowest of them:
P1; a 9.099, b 9.333, c 9.612, α 84.9, β 66.3, γ 62.6
Ca 0.087 0.621 0.271
Ca 0.539 0.956 0.932
Ca 0.498 0.333 0.876
Ca 0.795 0.014 0.574
Sn 0.881 0.098 0.913
Sn 0.340 0.732 0.880
Sn 0.306 0.205 0.724
Sn 0.582 0.845 0.486
Sn 0.614 0.411 0.500
Sn 0.030 0.315 0.106
Sn 0.791 0.502 0.733
Sn 0.558 0.547 0.104
Sn 0.102 0.228 0.442
I 0.928 0.671 0.013
I 0.161 0.674 0.556
I 0.197 0.952 0.215
I 0.567 0.166 0.222
O 0.300 0.222 0.946
O 0.555 0.532 0.712
O 0.824 0.823 0.415
O 0.346 0.568 0.049
O 0.736 0.358 0.908
O 0.726 0.067 0.829
O 0.853 0.238 0.522
O 0.517 0.967 0.691
O 0.068 0.386 0.279
O 0.512 0.267 0.640
O 0.584 0.693 0.911
Ca has 5 or 6 I/O at 2.20–3.33 Å; Sn has 2 to 4 I/O at 1.95–3.42 Å.

The lowest states of the two searches for Ca2Sn6I2O7, in the potential:
group  atoms  Å³/atom  meV/atom
P1        17    20.89       0.0
P1        34    21.05       0.3
P1        17    21.14       0.5
P1        17    21.45       3.0
P1        34    21.64       4.9
P-1       17    22.22       6.5
P1        17    20.97       7.7
P1        17    23.74      12.1
P1        17    21.04      28.0
P1        34    24.18      29.7
P1        17    24.41      29.8
P-1       34    24.05      30.0

The lowest of them:
P1; a 5.698, b 6.853, c 9.675, α 100.2, β 106.8, γ 90.7
Ca 0.487 0.437 0.804
Ca 0.917 0.603 0.622
Sn 0.912 0.130 0.600
Sn 0.720 0.511 0.198
Sn 0.105 0.735 0.997
Sn 0.526 0.928 0.819
Sn 0.321 0.285 0.399
Sn 0.113 0.243 0.995
I 0.704 0.983 0.181
I 0.341 0.773 0.450
O 0.264 0.723 0.812
O 0.762 0.713 0.814
O 0.865 0.457 0.025
O 0.119 0.333 0.539
O 0.629 0.326 0.577
O 0.387 0.472 0.046
O 0.067 0.317 0.795
Ca has 5 or 7 I/O at 2.29–3.54 Å; Sn has 2 to 5 I/O at 2.01–3.55 Å.

The lowest states of the two searches for Ca3Sn9I4O10, in the potential:
group  atoms  Å³/atom  meV/atom
P1        52    23.58       0.0
P1        52    23.69       3.5
P1        52    24.09       4.8
P1        26    23.43       5.5
P1        52    23.98       5.7
P1        52    24.23       7.3
P1        52    25.18       7.6
P1        26    23.76      18.9
P1        52    23.54      19.6
P1        52    24.59      20.1
P1        52    23.29      21.8
P1        52    24.40      24.5

The lowest of them:
P1; a 8.444, b 8.463, c 17.194, α 93.6, β 91.2, γ 90.0
Ca 0.314 0.192 0.606
Ca 0.456 0.811 0.896
Ca 0.111 0.524 0.581
Ca 0.347 0.534 0.036
Ca 0.411 0.426 0.461
Ca 0.152 0.887 0.025
Sn 0.067 0.578 0.895
Sn 0.932 0.949 0.603
Sn 0.981 0.295 0.775
Sn 0.341 0.468 0.751
Sn 0.730 0.358 0.586
Sn 0.861 0.958 0.889
Sn 0.645 0.404 0.917
Sn 0.227 0.210 0.906
Sn 0.480 0.711 0.600
Sn 0.015 0.227 0.436
Sn 0.939 0.284 0.042
Sn 0.005 0.620 0.177
Sn 0.394 0.825 0.194
Sn 0.725 0.761 0.046
Sn 0.801 0.619 0.447
Sn 0.627 0.029 0.469
Sn 0.177 0.846 0.468
Sn 0.523 0.095 0.042
I 0.178 0.807 0.753
I 0.572 0.518 0.184
I 0.530 0.134 0.756
I 0.698 0.638 0.774
I 0.195 0.194 0.152
I 0.898 0.900 0.257
I 0.171 0.531 0.325
I 0.601 0.219 0.335
O 0.425 0.338 0.945
O 0.301 0.664 0.516
O 0.935 0.756 0.948
O 0.141 0.351 0.694
O 0.163 0.981 0.573
O 0.253 0.689 0.945
O 0.008 0.091 0.971
O 0.586 0.615 0.973
O 0.669 0.943 0.966
O 0.392 0.494 0.638
O 0.543 0.227 0.532
O 0.338 0.031 0.961
O 0.892 0.418 0.496
O 0.204 0.716 0.127
O 0.110 0.402 0.983
O 0.198 0.311 0.508
O 0.965 0.744 0.524
O 0.851 0.097 0.513
O 0.626 0.559 0.529
O 0.487 0.864 0.084
Ca has 5 or 6 I/O at 2.21–3.37 Å; Sn has 1 to 4 I/O at 1.99–3.25 Å.

The lowest states of the two searches for Ca3Sn6I2O8, in the potential:
group  atoms  Å³/atom  meV/atom
P-1       19    20.66       0.0
P1        38    20.82      14.5
P1        38    20.81      14.8
P1        19    20.77      19.2
P1        19    22.51      24.8
P1        38    21.03      25.5
P1        38    21.31      26.2
P1        19    20.44      35.3
P1        38    21.38      36.7
P1        19    21.38      36.7
P1        19    22.23      38.6
P1        38    22.25      41.0

The lowest of them:
P-1; a 6.636, b 7.746, c 8.519, α 107.5, β 102.9, γ 100.4
Ca 1e 0.500 0.500 0.000
Ca 2i 0.244 0.439 0.545
Sn 2i 0.426 0.136 0.204
Sn 2i 0.280 0.774 0.351
Sn 2i 0.057 0.659 0.895
I 2i 0.788 0.909 0.261
O 2i 0.947 0.443 0.644
O 2i 0.496 0.700 0.536
O 2i 0.632 0.350 0.177
O 2i 0.787 0.434 0.908
Ca has 6 I/O at 2.28–3.55 Å; Sn has 3 or 4 I/O at 2.06–3.26 Å.

The lowest states of the two searches for Ca2Sn4I2O5, in the potential:
group  atoms  Å³/atom  meV/atom
P1        13    22.66       0.0
P-1       26    25.79       4.8
P-1       52    25.46       5.6
P1        26    22.27       7.1
P1        26    21.60       8.1
P1        26    24.62       9.5
P1        26    21.55      11.7
P1        26    21.99      12.1
P1        52    25.32      13.6
P1        26    22.30      13.9
P1        52    25.01      14.2
P1        26    25.06      14.3

The lowest of them:
P1; a 5.610, b 6.451, c 9.570, α 71.2, β 73.9, γ 65.7
Ca 0.363 0.055 0.971
Ca 0.527 0.464 0.155
Sn 0.815 0.871 0.190
Sn 0.049 0.733 0.875
Sn 0.527 0.017 0.606
Sn 0.804 0.319 0.777
I 0.337 0.537 0.487
I 0.092 0.206 0.283
O 0.183 0.053 0.775
O 0.181 0.765 0.056
O 0.714 0.739 0.050
O 0.699 0.201 0.010
O 0.709 0.040 0.763
Ca has 6 I/O at 2.25–3.29 Å; Sn has 3 or 4 I/O at 2.07–2.99 Å.

The lowest states of the two searches for Ca3Sn10I4O11, in the potential:
group  atoms  Å³/atom  meV/atom
P1        28    26.19       0.0
P1        28    24.64       1.3
P1        28    23.88       1.5
P1        56    25.73       1.8
P1        28    24.48       3.6
P1        28    24.21       4.0
P1        28    25.50       4.2
P1        28    24.04       6.7
P1        56    24.43       9.6
P1        56    24.13       9.6
P1        56    24.74       9.7
P1        28    23.82      13.3

The lowest of them:
P1; a 9.243, b 9.248, c 9.332, α 112.1, β 92.8, γ 95.2
Ca 0.019 0.750 0.280
Ca 0.826 0.674 0.881
Ca 0.091 0.420 0.855
Sn 0.793 0.342 0.012
Sn 0.021 0.573 0.564
Sn 0.595 0.609 0.525
Sn 0.353 0.178 0.860
Sn 0.172 0.180 0.483
Sn 0.876 0.034 0.216
Sn 0.781 0.301 0.594
Sn 0.108 0.310 0.139
Sn 0.197 0.837 0.983
Sn 0.017 0.005 0.742
I 0.447 0.498 0.746
I 0.643 0.906 0.796
I 0.321 0.825 0.456
I 0.676 0.742 0.205
O 0.992 0.492 0.120
O 0.962 0.197 0.929
O 0.066 0.656 0.801
O 0.191 0.012 0.898
O 0.830 0.414 0.831
O 0.992 0.014 0.398
O 0.989 0.855 0.077
O 0.260 0.360 0.013
O 0.791 0.540 0.603
O 0.011 0.350 0.575
O 0.166 0.172 0.705
Ca has 5 to 8 I/O at 2.27–3.58 Å; Sn has 3 I/O at 2.00–3.10 Å.
